# A pull to the peak of the stress for F1-1: AcV9Sn2

Its self-consistent runs, the preliminary ones and those for corrections included. Energies and band edges depend on the program, functional, cutoff and k-points. This build of our DFT code has its own zero of energy, so its totals and levels can't be compared with an earlier build's, and its gaps can differ too
| Program | Functional | Cutoff (eV) | Cell | Å³/atom | k-points | Energy (eV) | Pressure (GPa) | Largest force (eV/Å) |
| --- | --- | --- | --- | --- | --- | --- | --- | --- |
| Our DFT code | r2scan+rvv10 (spin) | 500 | Ac2V18Sn4 | 18.056 | 6 | −166.95967 | −0.210 | 0.1244 |
| Our DFT code | r2scan+rvv10 (spin) | 500 | Ac2V18Sn4 | 18.030 | 19 | −166.95182 | 0.002 | 0.0020 |
| Our DFT code | r2scan+rvv10 (spin) | 500 | Ac2V18Sn4 | 18.030 | 32 | −166.95340 | −0.004 | 0.0085 |
| Our DFT code | r2scan+rvv10 (spin) | 500 | Ac2V18Sn4 | 18.109 | 59 | −166.93681 | −0.509 | 0.0013 |
| Our DFT code | r2scan+rvv10 (spin) | 500 | Ac2V18Sn4 | 18.299 | 59 | −166.91172 | −1.614 | 0.0005 |
| Our DFT code | r2scan+rvv10 (spin) | 500 | Ac2V18Sn4 | 18.281 | 59 | −166.91334 | −1.422 | 0.0002 |
| Our DFT code | r2scan+rvv10 (spin) | 500 | Ac2V18Sn4 | 18.108 | 59 | −166.92524 | −0.493 | 0.0003 |
| Our DFT code | r2scan+rvv10 (spin) | 500 | Ac2V18Sn4 | 18.096 | 59 | −166.93736 | −0.438 | 0.0016 |
| Our DFT code | r2scan+rvv10 (spin) | 500 | Ac2V18Sn4 | 18.281 | 59 | −166.67655 | −1.690 | 0.0009 |
| Our DFT code | r2scan+rvv10 (spin) | 500 | Ac2V18Sn4 | 18.296 | 59 | −166.67857 | −1.741 | 0.0004 |
| Our DFT code | r2scan+rvv10 (spin) | 500 | Ac2V18Sn4 | 18.536 | 59 | −165.92426 | −3.233 | 0.0037 |
| Our DFT code | r2scan+rvv10 (spin) | 500 | Ac2V18Sn4 | 18.504 | 59 | −165.93238 | −3.065 | 0.0044 |
| Our DFT code | r2scan+rvv10 (spin) | 500 | Ac2V18Sn4 | 18.486 | 59 | −165.93284 | −2.956 | 0.0061 |
| Our DFT code | r2scan+rvv10 (spin) | 500 | Ac2V18Sn4 | 18.640 | 59 | −164.88107 | −3.934 | 0.0033 |
| Our DFT code | r2scan+rvv10 (spin) | 500 | Ac2V18Sn4 | 18.634 | 59 | −164.88695 | −3.894 | 0.0028 |
| Our DFT code | r2scan+rvv10 (spin) | 500 | Ac2V18Sn4 | 18.740 | 59 | −163.66687 | −4.588 | 0.0071 |
| Our DFT code | r2scan+rvv10 (spin) | 500 | Ac2V18Sn4 | 18.684 | 59 | −163.68397 | −4.324 | 0.0031 |
| Our DFT code | r2scan+rvv10 (spin) | 500 | Ac2V18Sn4 | 18.654 | 59 | −163.68667 | −4.180 | 0.0098 |
| Our DFT code | r2scan+rvv10 (spin) | 500 | Ac2V18Sn4 | 18.615 | 59 | −162.60310 | −4.380 | 0.0059 |
| Our DFT code | r2scan+rvv10 (spin) | 500 | Ac2V18Sn4 | 18.376 | 59 | −162.70329 | −3.518 | 0.0074 |
| Our DFT code | r2scan+rvv10 (spin) | 500 | Ac2V18Sn4 | 17.978 | 59 | −162.94339 | −2.208 | 0.0088 |
| Our DFT code | r2scan+rvv10 (spin) | 500 | Ac2V18Sn4 | 17.557 | 59 | −163.37786 | −0.339 | 0.0048 |
| Our DFT code | r2scan+rvv10 (spin) | 500 | Ac2V18Sn4 | 17.111 | 59 | −163.72625 | 1.818 | 0.0046 |
| Our DFT code | r2scan+rvv10 (spin) | 500 | Ac2V18Sn4 | 16.781 | 59 | −163.85855 | 3.647 | 0.0055 |
| Our DFT code | r2scan+rvv10 (spin) | 500 | Ac2V18Sn4 | 17.013 | 59 | −163.97870 | 2.381 | 0.0112 |
| Our DFT code | r2scan+rvv10 (spin) | 500 | Ac2V18Sn4 | 17.419 | 59 | −164.08761 | 0.223 | 0.0029 |
| Our DFT code | r2scan+rvv10 (spin) | 500 | Ac2V18Sn4 | 17.370 | 59 | −164.11654 | 0.545 | 0.0028 |
| Our DFT code | r2scan+rvv10 (spin) | 500 | Ac2V18Sn4 | 17.282 | 59 | −164.11947 | 1.060 | 0.0055 |
| Our DFT code | r2scan+rvv10 (spin) | 500 | Ac2V18Sn4 | 17.279 | 59 | −164.12018 | 1.077 | 0.0085 |
| Our DFT code | r2scan+rvv10 (spin) | 500 | Ac2V18Sn4 | 17.278 | 59 | −164.11989 | 1.084 | 0.0063 |
| Our DFT code | r2scan+rvv10 (spin) | 500 | Ac2V18Sn4 | 18.651 | 59 | −164.29011 | −4.070 | 0.0053 |
| Our DFT code | r2scan+rvv10 (spin) | 500 | Ac2V18Sn4 | 18.641 | 59 | −163.11018 | −4.292 | 0.0044 |
| Our DFT code | r2scan+rvv10 (spin) | 500 | Ac2V18Sn4 | 18.557 | 59 | −163.12245 | −3.938 | 0.0047 |
| Our DFT code | r2scan+rvv10 (spin) | 500 | Ac2V18Sn4 | 18.505 | 59 | −163.12691 | −3.745 | 0.0057 |
| Our DFT code | r2scan+rvv10 (spin) | 500 | Ac2V18Sn4 | 18.480 | 59 | −163.12817 | −3.627 | 0.0068 |
| Our DFT code | r2scan+rvv10 (spin) | 500 | Ac2V18Sn4 | 18.571 | 59 | −163.39587 | −3.918 | 0.0114 |
| Our DFT code | r2scan+rvv10 (spin) | 500 | Ac2V18Sn4 | 18.595 | 59 | −163.39588 | −4.002 | 0.0077 |
